# More states and competing phases in DFT: Cs5K5Rb6Tl5Au6Cl18F9

DFT here is VASP in r²SCAN+rVV10.

Cs2KTlCl6, as DFT relaxed it:
P-1; a 12.979, b 13.238, c 13.487, α 99.7, β 101.8, γ 118.5
Cs 2i 0.684 0.524 0.643
Cs 2i 0.924 0.428 0.126
Cs 2i 0.965 0.817 0.355
Cs 2i 0.544 0.687 0.117
Cs 2i 0.205 0.067 0.140
Cs 2i 0.373 0.873 0.572
K 2i 0.306 0.807 0.195
K 2i 0.865 0.107 0.236
K 2i 0.646 0.418 0.284
Tl 2i 0.825 0.669 0.998
Tl 1g 0.000 0.500 0.500
Tl 2i 0.678 0.831 0.502
Tl 1d 0.500 0.000 0.000
Cl 2i 0.457 0.298 0.394
Cl 2i 0.125 0.134 0.371
Cl 2i 0.221 0.543 0.113
Cl 2i 0.119 0.618 0.381
Cl 2i 0.723 0.555 0.124
Cl 2i 0.826 0.320 0.324
Cl 2i 0.862 0.874 0.109
Cl 2i 0.035 0.722 0.121
Cl 2i 0.122 0.397 0.510
Cl 2i 0.804 0.971 0.402
Cl 2i 0.267 0.876 0.987
Cl 2i 0.636 0.642 0.368
Cl 2i 0.936 0.763 0.868
Cl 2i 0.617 0.619 0.876
Cl 2i 0.706 0.022 0.634
Cl 2i 0.432 0.036 0.820
Cl 2i 0.525 0.204 0.625
Cl 2i 0.493 0.811 0.905
Cs has 9 to 11 Cl at 3.38–4.13 Å; K has 6 or 7 Cl at 3.00–3.40 Å; Tl has 6 Cl at 2.53–2.68 Å.

The relaxation of Cs2KTlCl6 on the coarser k-mesh, printed by the script:
step   energy/eV  volume/Å³  force/(eV/Å)  pressure/GPa  cycles
   1  -996.29446   1859.279        0.3197         0.975      11
   2  -996.34287    1896.71        0.3128         0.555      13
   3  -996.48566   1895.135        0.0174         0.085      13

VASP's OSZICAR for Cs2KTlCl6, on the final 2×2×2 k-mesh:
       N       E                     dE             d eps       ncg     rms          rms(c)
DAV:   1    -0.996492246501E+03   -0.99649E+03   -0.11634E+01  7005   0.108E+01    0.593E+00
DAV:   2    -0.996525246988E+03   -0.33000E-01   -0.92370E-01  8520   0.360E+00    0.465E+00
DAV:   3    -0.996521100512E+03    0.41465E-02   -0.58117E-02  8475   0.935E-01    0.275E+00
DAV:   4    -0.996519608014E+03    0.14925E-02   -0.30154E-02  8580   0.515E-01    0.635E-01
DAV:   5    -0.996519989581E+03   -0.38157E-03   -0.13030E-02  8475   0.271E-01    0.270E-01
DAV:   6    -0.996519646399E+03    0.34318E-03   -0.11039E-03  8580   0.968E-02    0.184E-01
DAV:   7    -0.996519347071E+03    0.29933E-03   -0.60633E-04  8340   0.597E-02    0.372E-02
DAV:   8    -0.996519304474E+03    0.42598E-04   -0.89257E-05  6870   0.319E-02    0.279E-02
DAV:   9    -0.996519243937E+03    0.60537E-04   -0.99597E-05  6810   0.364E-02    0.118E-02
DAV:  10    -0.996519239173E+03    0.47637E-05   -0.14332E-04  7200   0.267E-02
   1 F= -.99651924E+03 E0= -.99651924E+03  d E =-.822146E-78

RbAuCl2, as DFT relaxed it:
C2; a 10.639, b 7.939, c 11.029, α 90.0, β 90.3, γ 90.0
Rb 4c 0.215 0.024 0.736
Rb 2a 0.500 0.930 0.000
Rb 2b 0.500 0.076 0.500
Au 4c 0.096 0.926 0.111
Au 4c 0.880 0.068 0.632
Cl 4c 0.481 0.796 0.715
Cl 4c 0.774 0.854 0.537
Cl 4c 0.490 0.216 0.212
Cl 4c 0.214 0.130 0.018
Rb has 7 or 8 Cl at 3.22–3.54 Å; Au has 2 Cl at 2.29–2.30 Å.

The relaxation of RbAuCl2 on the coarser k-mesh, printed by the script:
step   energy/eV  volume/Å³  force/(eV/Å)  pressure/GPa  cycles
   1  -328.26597    467.052        0.1689         0.355      13
   2  -328.25873    457.771        0.1715         0.682      19
   3  -328.28056    465.757        0.0144         0.039      16

VASP's OSZICAR for RbAuCl2, on the final 4×4×2 k-mesh:
       N       E                     dE             d eps       ncg     rms          rms(c)
DAV:   1    -0.328288428723E+03   -0.32829E+03   -0.51165E+00  4368   0.190E+01    0.524E+01
DAV:   2    -0.328305510918E+03   -0.17082E-01   -0.66875E-01  5992   0.492E+00    0.393E+01
DAV:   3    -0.328374056330E+03   -0.68545E-01   -0.90017E-01  5536   0.354E+00    0.108E+02
DAV:   4    -0.328244060258E+03    0.13000E+00   -0.90006E-01  5272   0.345E+00    0.301E+01
DAV:   5    -0.328278815181E+03   -0.34755E-01   -0.43173E-01  6032   0.130E+00    0.657E+00
DAV:   6    -0.328280699777E+03   -0.18846E-02   -0.23637E-02  5456   0.661E-01    0.440E+00
DAV:   7    -0.328280677240E+03    0.22537E-04   -0.23668E-03  5928   0.223E-01    0.273E+00
DAV:   8    -0.328280684616E+03   -0.73756E-05   -0.55815E-04  5016   0.123E-01    0.181E+00
DAV:   9    -0.328280696330E+03   -0.11714E-04   -0.50493E-04  4032   0.104E-01    0.164E-01
DAV:  10    -0.328280773802E+03   -0.77472E-04   -0.37381E-04  4552   0.580E-02    0.155E+00
DAV:  11    -0.328280733778E+03    0.40024E-04   -0.57721E-05  2792   0.677E-02    0.140E+00
DAV:  12    -0.328280692731E+03    0.41047E-04   -0.89884E-05  4544   0.382E-02    0.779E-01
DAV:  13    -0.328280685977E+03    0.67540E-05   -0.23951E-05  2592   0.237E-02    0.533E-01
DAV:  14    -0.328280684520E+03    0.14567E-05   -0.70886E-06  2344   0.161E-02
   1 F= -.32828068E+03 E0= -.32828068E+03  d E =-.321956E-20

KAuCl2, as DFT relaxed it:
Pa-3; a 7.629, b 7.629, c 7.629, α 90.0, β 90.0, γ 90.0
K 4a 0.500 0.000 0.500
Au 4b 0.000 0.500 0.000
Cl 8c 0.327 0.327 0.327
K has 6 Cl at 3.12 Å; Au has 2 Cl at 2.29 Å.

The relaxation of KAuCl2 on the coarser k-mesh, printed by the script:
step   energy/eV  volume/Å³  force/(eV/Å)  pressure/GPa  cycles
   1  -297.04513     449.49        0.1437         0.165       9
   2  -297.04692     440.56        0.1483          0.51      13
   3  -297.05461    443.992        0.0006         0.026      11

VASP's OSZICAR for KAuCl2, on the final 3×3×3 k-mesh:
       N       E                     dE             d eps       ncg     rms          rms(c)
DAV:   1    -0.297055463728E+03   -0.29706E+03   -0.37580E+00  1288   0.186E+01    0.945E+00
DAV:   2    -0.297051190728E+03    0.42730E-02   -0.18958E-01  1528   0.377E+00    0.509E+00
DAV:   3    -0.297053520994E+03   -0.23303E-02   -0.23880E-02  1456   0.113E+00    0.837E-01
DAV:   4    -0.297054188103E+03   -0.66711E-03   -0.37021E-03  1600   0.375E-01    0.254E-01
DAV:   5    -0.297054072086E+03    0.11602E-03   -0.88259E-04  1544   0.169E-01    0.140E-01
DAV:   6    -0.297054094491E+03   -0.22406E-04   -0.15125E-04  1368   0.880E-02    0.280E-02
DAV:   7    -0.297054096960E+03   -0.24692E-05   -0.49980E-06   688   0.281E-02
   1 F= -.29705410E+03 E0= -.29705410E+03  d E =-.141578E-61

TlAuCl2, as DFT relaxed it:
P21; a 6.157, b 10.847, c 6.551, α 90.0, β 98.4, γ 90.0
Tl 2a 0.094 0.187 0.048
Tl 2a 0.780 0.940 0.362
Au 2a 0.545 0.559 0.309
Au 2a 0.668 0.305 0.521
Cl 2a 0.868 0.648 0.456
Cl 2a 0.742 0.404 0.834
Cl 2a 0.774 0.972 0.855
Cl 2a 0.386 0.700 0.786
Tl has 7 or 8 Cl at 3.11–3.40 Å; Au has 2 Cl at 2.29–2.30 Å.

The relaxation of TlAuCl2 on the coarser k-mesh, printed by the script:
step   energy/eV  volume/Å³  force/(eV/Å)  pressure/GPa  cycles
   1  -466.47243     433.14        0.1869         0.521       8
   2  -466.46262    441.849        0.1901          0.14      15
   3  -466.49401    432.071        0.0346         0.058      13
   4  -466.49588    432.874        0.0154         0.049      11

VASP's OSZICAR for TlAuCl2, on the final 4×4×2 k-mesh:
       N       E                     dE             d eps       ncg     rms          rms(c)
DAV:   1    -0.466503999174E+03   -0.46650E+03   -0.39115E+00  6832   0.152E+01    0.667E+00
DAV:   2    -0.466490823033E+03    0.13176E-01   -0.26524E-01  8488   0.441E+00    0.453E+00
DAV:   3    -0.466495658349E+03   -0.48353E-02   -0.97466E-02  8616   0.293E+00    0.425E-01
DAV:   4    -0.466490861337E+03    0.47970E-02   -0.22341E-02  8072   0.201E+00    0.295E-01
DAV:   5    -0.466491394541E+03   -0.53320E-03   -0.72693E-03  8800   0.448E-01    0.131E-01
DAV:   6    -0.466491330749E+03    0.63792E-04   -0.99818E-04  8392   0.443E-01    0.108E-01
DAV:   7    -0.466491362473E+03   -0.31724E-04   -0.22629E-04  7296   0.867E-02    0.339E-02
DAV:   8    -0.466491354980E+03    0.74929E-05   -0.10408E-05  3904   0.707E-02    0.148E-02
DAV:   9    -0.466491356461E+03   -0.14814E-05   -0.37641E-05  4624   0.397E-02
   1 F= -.46649136E+03 E0= -.46649136E+03  d E =-.353036E-43

CsTlAuCl2F, as DFT relaxed it:
P-1; a 6.059, b 6.722, c 9.810, α 76.7, β 72.1, γ 63.3
Cs 2i 0.343 0.566 0.750
Tl 2i 0.878 0.815 0.429
Au 1a 0.000 0.000 0.000
Au 1d 0.500 0.000 0.000
Cl 2i 0.641 0.962 0.756
Cl 2i 0.117 0.644 0.120
F 2i 0.234 0.500 0.500
Cs has 8 Cl/F at 2.90–3.86 Å; Tl has 4 Cl/F at 2.40–3.27 Å; Au has 2 Cl at 2.30–2.31 Å.

The relaxation of CsTlAuCl2F on the coarser k-mesh, printed by the script:
step   energy/eV  volume/Å³  force/(eV/Å)  pressure/GPa  cycles
   1  -303.50019     339.35        0.1873         0.391      10
   2  -303.49566    332.599        0.1927         0.776      11
   3  -303.51411    337.245        0.0119         0.063      12
   4  -303.51564    336.968        0.0176         0.057      10
   5  -303.51601    337.742        0.0084         -0.01      11

VASP's OSZICAR for CsTlAuCl2F, on the final 5×4×3 k-mesh:
       N       E                     dE             d eps       ncg     rms          rms(c)
DAV:   1    -0.303528974121E+03   -0.30353E+03   -0.28276E+00  7300   0.126E+01    0.432E+00
DAV:   2    -0.303519398688E+03    0.95754E-02   -0.22887E-01  9092   0.541E+00    0.316E+00
DAV:   3    -0.303521606365E+03   -0.22077E-02   -0.97939E-02  9188   0.320E+00    0.778E-01
DAV:   4    -0.303517206826E+03    0.43995E-02   -0.27674E-02  8876   0.236E+00    0.395E-01
DAV:   5    -0.303517883774E+03   -0.67695E-03   -0.75608E-03  8700   0.436E-01    0.307E-01
DAV:   6    -0.303517492030E+03    0.39174E-03   -0.22563E-03  9084   0.675E-01    0.109E-01
DAV:   7    -0.303517525802E+03   -0.33772E-04   -0.42459E-04  7868   0.141E-01    0.346E-02
DAV:   8    -0.303517519997E+03    0.58052E-05   -0.28967E-05  6628   0.562E-02    0.151E-02
DAV:   9    -0.303517519184E+03    0.81290E-06   -0.36533E-06  4084   0.357E-02
   1 F= -.30351752E+03 E0= -.30351752E+03  d E =-.316610E-45

CsRbTlAuCl3F, as DFT relaxed it:
P1; a 4.318, b 7.710, c 7.897, α 73.6, β 89.7, γ 73.9
Cs 0.345 0.994 0.265
Rb 0.109 0.462 0.600
Tl 0.066 0.558 0.087
Au 0.622 0.968 0.805
Cl 0.673 0.339 0.344
Cl 0.748 0.197 0.897
Cl 0.462 0.748 0.714
F 0.975 0.736 0.287
Cs has 7 Cl/F at 2.85–3.58 Å; Rb has 7 Cl/F at 2.70–3.39 Å; Tl has 3 Cl/F at 2.33–3.08 Å; Au has 2 Cl at 2.28 Å.

The relaxation of CsRbTlAuCl3F on the coarser k-mesh, printed by the script:
step   energy/eV  volume/Å³  force/(eV/Å)  pressure/GPa  cycles
   1  -177.67373    241.094        0.1431         0.269      11
   2  -177.66997    245.946        0.1359        -0.041      16
   3  -177.68012    241.456        0.0237         0.016      15
   4  -177.68035    241.517        0.0041         0.047      14

VASP's OSZICAR for CsRbTlAuCl3F, on the final 6×4×3 k-mesh:
       N       E                     dE             d eps       ncg     rms          rms(c)
DAV:   1    -0.177725331085E+03   -0.17773E+03   -0.25091E+00  6400   0.205E+01    0.295E+01
DAV:   2    -0.177694356791E+03    0.30974E-01   -0.25988E-01  6976   0.495E+00    0.191E+01
DAV:   3    -0.177688571566E+03    0.57852E-02   -0.16836E-01  7488   0.518E+00    0.905E+00
DAV:   4    -0.177681355510E+03    0.72161E-02   -0.41721E-02  6920   0.227E+00    0.160E+00
DAV:   5    -0.177680559220E+03    0.79629E-03   -0.15530E-02  8056   0.129E+00    0.480E-01
DAV:   6    -0.177680527146E+03    0.32074E-04   -0.17718E-03  7288   0.446E-01    0.187E-01
DAV:   7    -0.177680539059E+03   -0.11913E-04   -0.50451E-04  8072   0.229E-01    0.246E-01
DAV:   8    -0.177680538390E+03    0.66847E-06   -0.10124E-04  7592   0.104E-01    0.558E-02
DAV:   9    -0.177680542826E+03   -0.44355E-05   -0.25574E-05  6848   0.303E-02    0.784E-02
DAV:  10    -0.177680543005E+03   -0.17892E-06   -0.74132E-06  5208   0.453E-02
   1 F= -.17768054E+03 E0= -.17768054E+03  d E =-.223444E-11
